# Thermal expansion and heat capacity: Rb9Ca5Sn4H27, polymorph S67

The nominal charges in Rb9Ca5Sn4H27 are Rb +1, Ca +2, Sn +2 and H -1.

Thermal expansion and heat capacity of polymorph S67, from harmonic phonons in the learned potential
| At 300 K | Value | Error bar | The bar covers |
| --- | --- | --- | --- |
| Volume expansion, first order (10⁻⁶/K) | 117.2 | ±50.1 | supercell, mesh and strain; the two theories |
| Volume expansion, quasi-harmonic over volume (10⁻⁶/K) | 167.3 | ±50.2 | the two theories; the fit's range |
| Grüneisen parameter, αBV/Cv | 1.08 | ±0.46 | supercell, mesh and strain; the two theories |
| Cp (J/(K mol of atoms)) | 17.04 | ±0.61 | supercell, mesh and strain; the expansion's bar |
| Vibrational entropy (J/(K mol of atoms)) | 24.44 | ±0.01 | supercell, mesh and strain |
| Static bulk modulus (GPa) | 12.4 | ±0.1 | supercell, mesh and strain |
| Bulk modulus, quasi-harmonic over volume (GPa) | 9.6 | ±0.1 | the fit's range |
| Cp (J/(g K)) | 0.521 | ±0.019 | supercell, mesh and strain; the expansion's bar |
| Debye temperature of the hot limit, from the mean square frequency (K) | 1549 | not calculated | nothing |

Linear expansion of S67 at 300 K, to first order (10⁻⁶/K)
| Run | Along a | Along b | Along c | Least principal value | Middle | Greatest |
| --- | --- | --- | --- | --- | --- | --- |
| Main | 51.2 | 51.3 | 44.4 | −7.8 | 42.9 | 82.1 |
| Repeated with other settings | 54.6 | 50.1 | 39.1 | −1.7 | 44.5 | 76.6 |

Against temperature
| T (K) | Volume expansion, first order (10⁻⁶/K) | Volume expansion, quasi-harmonic over volume (10⁻⁶/K) | Cp, first order (J/(g K)) | Bulk modulus, quasi-harmonic over volume (GPa) |
| --- | --- | --- | --- | --- |
| 100 | 79.9 | 98.6 | 0.295 | 11.3 |
| 200 | 103.7 | 136.1 | 0.421 | 10.5 |
| 300 | 117.2 | 167.3 | 0.521 | 9.6 |
| 400 | 125.4 | 199.0 | 0.598 | 8.6 |

Sources of the error bar on the first-order volume expansion of S67, added in quadrature
| Source | Arithmetic | Change (10⁻⁶/K) |
| --- | --- | --- |
| supercell, mesh and strain | 119.33 − 117.25 | 2.08 |
| the two theories | 167.34 − 117.25 | 50.09 |

Limits and warnings
No bar covers anharmonicity beyond the quasi-harmonic level or the functional's error.
For these phonons DFT's structure of S67 was relaxed afresh in the learned potential, which changed it by −0.6% in volume and up to 0.98 Å in an atom's place. The phonons are those of the result, which can differ from the search's structure too.
In S67 81% of the rms force at 100 K isn't harmonic, so its values at that temperature and above are rough.
No separate long-range electric term is added to the phonons, so the splitting of longitudinal from transverse optical modes is missing at Γ and rough near it.
Values above room temperature assume that the phase survives.

Wall time and hardware
The relaxation and the phonons at rest, under strain and at each volume, with their tests, in the learned potential, for S67 (45 atoms in the cell): 21 s on one H100 and 20 CPU cores, both shared with up to five other calculations.


The route over volume fits a parabola to the phonons' free energy and entropy. On the same volumes, other polynomials give:
| T (K) | Fit | Volume expansion (10⁻⁶/K) | Bulk modulus (GPa) |
| --- | --- | --- | --- |
| 300 | Parabola, as above | 167.3 | 9.6 |
| 300 | Cubic | 151.6 | 10.6 |
| 300 | Quartic | 132.0 | 13.0 |
| 400 | Parabola, as above | 199.0 | 8.6 |
| 400 | Cubic | 156.4 | 10.7 |
| 400 | Quartic | 83.6 | 19.6 |
So these quasi-harmonic values hang on the fit's order, which no bar covers. The higher orders also follow the noise more, so they
  don't replace the parabola's.